# The search for the structures of USb3Ir2 (part 5 of 5)

USb3Ir2 is treated as an alloy, with no charges. A search relaxed 10207 starts, in cells of up to 60 atoms, and found 723 distinct states, numbered from the lowest. These energies come from the open learned potential PET-OMat (pet-omat-s v1.0.0), an open potential that learned PBE, not from DFT, and are for static structures at zero pressure. They are in meV per atom above the lowest state. A structure is given by its space group, its conventional cell in Å and degrees, and one atom of each site, with its Wyckoff position and fractional coordinates. Wave vectors and meshes refer to the primitive cell that was calculated, which isn't always the one printed. An atom's neighbours are those within 1.2 times the distance of its nearest, with each distance scaled by the two atoms' covalent radii, and any within the sum of those radii.

## The low-lying structures

S147, with 24 atoms in the cell that was calculated:
P1; a 6.488, b 9.145, c 9.239, α 89.9, β 89.4, γ 89.2
U 0.569 0.437 0.988
U 0.256 0.747 0.035
U 0.133 0.389 0.485
U 0.090 0.224 0.262
Sb 0.722 0.436 0.661
Sb 0.423 0.145 0.618
Sb 0.900 0.559 0.258
Sb 0.057 0.422 0.948
Sb 0.380 0.114 0.994
Sb 0.581 0.250 0.295
Sb 0.730 0.924 0.138
Sb 0.457 0.703 0.397
Sb 0.937 0.061 0.778
Sb 0.969 0.923 0.400
Sb 0.194 0.688 0.651
Sb 0.690 0.804 0.764
Ir 0.816 0.193 0.030
Ir 0.821 0.674 0.003
Ir 0.329 0.418 0.734
Ir 0.321 0.493 0.216
Ir 0.833 0.675 0.517
Ir 0.835 0.183 0.519
Ir 0.335 0.939 0.240
Ir 0.304 0.915 0.798
U has 5 to 10 neighbours at 2.57–3.49 Å (uncounted ones from 3.35); Sb has 4 to 8 neighbours at 2.60–3.81 Å (uncounted ones from 3.14); Ir has 5 to 7 neighbours at 2.60–3.25 Å (uncounted ones from 2.81).
Volume 22.84 Å³/atom. Energy +80.0 meV/atom.

S148, with 48 atoms in the cell that was calculated:
P1; a 6.506, b 12.725, c 14.456, α 115.9, β 90.1, γ 90.0
U 0.349 0.007 0.996
U 0.638 0.133 0.743
U 0.409 0.735 0.507
U 0.552 0.830 0.235
U 0.345 0.507 0.991
U 0.647 0.632 0.740
U 0.413 0.231 0.496
U 0.539 0.624 0.247
Sb 0.096 0.070 0.333
Sb 0.502 0.380 0.745
Sb 0.096 0.282 0.843
Sb 0.887 0.060 0.897
Sb 0.891 0.189 0.573
Sb 0.105 0.962 0.644
Sb 0.495 0.751 0.989
Sb 0.528 0.102 0.242
Sb 0.443 0.986 0.495
Sb 0.854 0.849 0.407
Sb 0.872 0.938 0.097
Sb 0.100 0.727 0.161
Sb 0.442 0.484 0.493
Sb 0.491 0.883 0.752
Sb 0.095 0.783 0.849
Sb 0.900 0.550 0.884
Sb 0.896 0.698 0.579
Sb 0.112 0.457 0.642
Sb 0.556 0.354 0.238
Sb 0.481 0.252 0.990
Sb 0.101 0.574 0.332
Sb 0.886 0.361 0.407
Sb 0.876 0.442 0.095
Sb 0.090 0.221 0.152
Ir 0.277 0.170 0.659
Ir 0.278 0.084 0.833
Ir 0.704 0.368 0.904
Ir 0.702 0.904 0.598
Ir 0.270 0.919 0.145
Ir 0.248 0.794 0.364
Ir 0.712 0.042 0.379
Ir 0.724 0.628 0.073
Ir 0.277 0.667 0.662
Ir 0.291 0.582 0.831
Ir 0.703 0.873 0.907
Ir 0.711 0.398 0.588
Ir 0.269 0.429 0.141
Ir 0.259 0.286 0.347
Ir 0.714 0.559 0.389
Ir 0.696 0.132 0.083
U has 7 to 9 neighbours at 2.70–3.56 Å (uncounted ones from 3.35); Sb has 3 to 9 neighbours at 2.61–3.80 Å (uncounted ones from 3.15); Ir has 3 to 7 neighbours at 2.61–2.99 Å (uncounted ones from 2.80, among them Ir).
Volume 22.44 Å³/atom. Energy +80.1 meV/atom.

S149, with 48 atoms in the cell that was calculated:
P1; a 6.971, b 10.882, c 16.281, α 75.6, β 78.0, γ 72.6
U 0.011 0.158 0.552
U 0.041 0.029 0.168
U 0.993 0.928 0.809
U 0.030 0.771 0.434
U 0.055 0.655 0.041
U 0.025 0.539 0.672
U 0.017 0.402 0.300
U 0.028 0.263 0.929
Sb 0.098 0.204 0.740
Sb 0.509 0.153 0.550
Sb 0.633 0.190 0.724
Sb 0.133 0.075 0.359
Sb 0.526 0.017 0.184
Sb 0.660 0.068 0.357
Sb 0.152 0.449 0.483
Sb 0.505 0.913 0.804
Sb 0.662 0.438 0.479
Sb 0.139 0.829 0.614
Sb 0.525 0.788 0.416
Sb 0.656 0.840 0.616
Sb 0.136 0.697 0.234
Sb 0.525 0.653 0.048
Sb 0.662 0.689 0.230
Sb 0.131 0.577 0.858
Sb 0.521 0.522 0.687
Sb 0.643 0.584 0.866
Sb 0.150 0.951 0.980
Sb 0.521 0.396 0.300
Sb 0.669 0.921 0.984
Sb 0.155 0.325 0.104
Sb 0.560 0.263 0.902
Sb 0.671 0.326 0.109
Ir 0.883 0.370 0.621
Ir 0.283 0.992 0.665
Ir 0.893 0.236 0.243
Ir 0.293 0.856 0.286
Ir 0.323 0.611 0.539
Ir 0.296 0.233 0.410
Ir 0.883 0.989 0.500
Ir 0.746 0.637 0.545
Ir 0.887 0.856 0.124
Ir 0.301 0.482 0.162
Ir 0.872 0.748 0.752
Ir 0.281 0.360 0.785
Ir 0.890 0.612 0.372
Ir 0.336 0.105 0.035
Ir 0.888 0.485 0.998
Ir 0.770 0.118 0.033
U has 4 to 7 neighbours at 2.65–3.35 Å (uncounted ones from 3.36); Sb has 5 to 9 neighbours at 2.61–3.78 Å (uncounted ones from 3.22); Ir has 4 to 7 neighbours at 2.61–2.98 Å (uncounted ones from 2.80).
Volume 23.53 Å³/atom. Energy +80.5 meV/atom.

S150, with 12 atoms in the cell that was calculated:
P1; a 6.407, b 6.408, c 6.534, α 91.1, β 91.1, γ 93.1
U 0.268 0.269 0.902
U 0.479 0.479 0.440
Sb 0.756 0.173 0.152
Sb 0.933 0.933 0.677
Sb 0.174 0.756 0.153
Sb 0.460 0.977 0.515
Sb 0.977 0.460 0.514
Sb 0.651 0.651 0.931
Ir 0.264 0.690 0.762
Ir 0.691 0.264 0.762
Ir 0.163 0.163 0.281
Ir 0.785 0.785 0.312
U has 5 or 12 neighbours at 2.67–3.93 Å (uncounted ones from 3.38); Sb has 5 to 7 neighbours at 2.66–3.72 Å (uncounted ones from 3.22); Ir has 6 or 7 neighbours at 2.66–2.94 Å.
Volume 22.31 Å³/atom. Energy +80.6 meV/atom.

S151, with 18 atoms in the cell that was calculated:
Pm; a 9.841, b 4.221, c 10.334, α 90.0, β 98.6, γ 90.0
U 1b 0.019 0.500 0.571
U 1a 0.093 0.000 0.313
U 1b 0.677 0.500 0.900
Sb 1b 0.676 0.500 0.396
Sb 1a 0.775 0.000 0.679
Sb 1a 0.104 0.000 0.823
Sb 1b 0.010 0.500 0.060
Sb 1a 0.435 0.000 0.499
Sb 1b 0.327 0.500 0.209
Sb 1b 0.343 0.500 0.713
Sb 1a 0.450 0.000 0.004
Sb 1a 0.768 0.000 0.173
Ir 1b 0.913 0.500 0.795
Ir 1a 0.530 0.000 0.764
Ir 1b 0.242 0.500 0.449
Ir 1a 0.866 0.000 0.438
Ir 1b 0.586 0.500 0.133
Ir 1a 0.195 0.000 0.082
U has 4 or 7 neighbours at 2.67–3.56 Å (uncounted ones from 3.35); Sb has 4 to 8 neighbours at 2.69–3.62 Å (uncounted ones from 3.27); Ir has 5 or 7 neighbours at 2.67–2.83 Å (uncounted ones from 2.81).
Volume 23.58 Å³/atom. Energy +81.0 meV/atom.

S152, with 48 atoms in the cell that was calculated:
P1; a 7.247, b 9.344, c 16.005, α 89.7, β 88.7, γ 89.1
U 0.259 0.531 0.488
U 0.890 0.752 0.613
U 0.458 0.954 0.651
U 0.021 0.495 0.839
U 0.256 0.998 0.997
U 0.747 0.987 0.991
U 0.484 0.492 0.156
U 0.984 0.990 0.321
Sb 0.516 0.273 0.569
Sb 0.685 0.362 0.953
Sb 0.336 0.238 0.835
Sb 0.821 0.113 0.792
Sb 0.661 0.246 0.330
Sb 0.193 0.870 0.797
Sb 0.332 0.610 0.700
Sb 0.702 0.747 0.812
Sb 0.328 0.629 0.953
Sb 0.720 0.382 0.712
Sb 0.851 0.080 0.535
Sb 0.187 0.243 0.669
Sb 0.666 0.853 0.444
Sb 0.307 0.747 0.324
Sb 0.178 0.364 0.034
Sb 0.810 0.618 0.286
Sb 0.813 0.242 0.158
Sb 0.161 0.370 0.290
Sb 0.309 0.118 0.199
Sb 0.813 0.494 0.495
Sb 0.290 0.096 0.456
Sb 0.675 0.874 0.196
Sb 0.816 0.622 0.035
Sb 0.167 0.747 0.154
Ir 0.999 0.765 0.920
Ir 0.022 0.496 0.643
Ir 0.006 0.214 0.920
Ir 0.518 0.697 0.565
Ir 0.510 0.989 0.850
Ir 0.024 0.991 0.670
Ir 0.506 0.494 0.830
Ir 0.190 0.848 0.534
Ir 0.982 0.235 0.411
Ir 0.996 0.996 0.139
Ir 0.496 0.766 0.071
Ir 0.995 0.718 0.413
Ir 0.496 0.222 0.070
Ir 0.484 0.496 0.322
Ir 0.995 0.493 0.160
Ir 0.489 0.994 0.325
U has 7 to 11 neighbours at 2.61–3.88 Å (uncounted ones from 3.35); Sb has 5 to 8 neighbours at 2.58–3.80 Å (uncounted ones from 3.21); Ir has 5 to 8 neighbours at 2.58–3.73 Å (uncounted ones from 2.84).
Volume 22.57 Å³/atom. Energy +81.1 meV/atom.

S153, with 18 atoms in the cell that was calculated:
P1; a 4.269, b 5.084, c 19.689, α 86.5, β 84.2, γ 89.8
U 0.955 0.208 0.854
U 0.624 0.162 0.516
U 0.781 0.669 0.182
Sb 0.485 0.843 0.796
Sb 0.543 0.359 0.689
Sb 0.380 0.472 0.963
Sb 0.704 0.392 0.346
Sb 0.144 0.660 0.473
Sb 0.071 0.866 0.629
Sb 0.858 0.930 0.014
Sb 0.302 0.192 0.138
Sb 0.227 0.927 0.300
Ir 0.906 0.706 0.893
Ir 0.011 0.586 0.754
Ir 0.605 0.654 0.559
Ir 0.170 0.169 0.421
Ir 0.762 0.158 0.224
Ir 0.325 0.699 0.087
U has 4 or 6 neighbours at 2.62–3.30 Å (uncounted ones from 3.36); Sb has 5 to 8 neighbours at 2.64–3.94 Å (uncounted ones from 3.25); Ir has 5 to 7 neighbours at 2.62–2.83 Å (uncounted ones from 2.82, among them Ir).
Volume 23.57 Å³/atom. Energy +81.1 meV/atom.

S154, with 24 atoms in the cell that was calculated:
P1; a 4.256, b 5.086, c 26.260, α 95.0, β 90.1, γ 90.0
U 0.494 0.837 0.753
U 0.499 0.517 0.500
U 0.499 0.952 0.254
U 0.497 0.391 0.004
Sb 0.995 0.354 0.784
Sb 0.496 0.099 0.881
Sb 0.997 0.637 0.915
Sb 0.005 0.061 0.538
Sb 0.494 0.572 0.620
Sb 0.992 0.087 0.657
Sb 0.000 0.479 0.287
Sb 0.501 0.223 0.380
Sb 0.003 0.766 0.416
Sb 0.998 0.917 0.036
Sb 0.499 0.658 0.131
Sb 0.999 0.199 0.165
Ir 0.498 0.876 0.972
Ir 0.996 0.868 0.825
Ir 0.495 0.313 0.717
Ir 0.995 0.614 0.685
Ir 0.505 0.004 0.472
Ir 0.001 0.991 0.325
Ir 0.500 0.437 0.223
Ir 0.999 0.430 0.075
U has 4 or 6 neighbours at 2.65–3.35 Å (uncounted ones from 3.37); Sb has 5 to 9 neighbours at 2.58–3.64 Å (uncounted ones from 3.11); Ir has 5 to 8 neighbours at 2.58–2.95 Å (uncounted ones from 2.82).
Volume 23.59 Å³/atom. Energy +81.2 meV/atom.

S155, with 24 atoms in the cell that was calculated:
P1; a 6.596, b 8.098, c 12.123, α 91.4, β 104.7, γ 113.9
U 0.633 0.913 0.401
U 0.504 0.024 0.019
U 0.131 0.400 0.875
U 0.994 0.491 0.520
Sb 0.741 0.270 0.264
Sb 0.632 0.384 0.886
Sb 0.231 0.278 0.255
Sb 0.381 0.659 0.138
Sb 0.501 0.527 0.507
Sb 0.114 0.879 0.394
Sb 0.272 0.786 0.761
Sb 0.702 0.187 0.641
Sb 0.783 0.787 0.770
Sb 0.114 0.167 0.595
Sb 0.019 0.034 0.017
Sb 0.874 0.649 0.136
Ir 0.435 0.344 0.069
Ir 0.810 0.961 0.202
Ir 0.190 0.589 0.328
Ir 0.510 0.203 0.425
Ir 0.928 0.797 0.577
Ir 0.371 0.499 0.718
Ir 0.713 0.077 0.845
Ir 0.075 0.712 0.948
U has 8 to 10 neighbours at 2.71–3.34 Å (uncounted ones from 3.37); Sb has 4 to 10 neighbours at 2.63–3.44 Å (uncounted ones from 3.20); Ir has 3 to 7 neighbours at 2.63–2.99 Å (uncounted ones from 2.81).
Volume 23.63 Å³/atom. Energy +81.3 meV/atom.

S156, with 12 atoms in the cell that was calculated:
P1; a 6.456, b 6.588, c 7.397, α 71.6, β 72.0, γ 80.7
U 0.011 0.003 0.956
U 0.254 0.739 0.564
Sb 0.247 0.256 0.469
Sb 0.479 0.966 0.057
Sb 0.513 0.497 0.969
Sb 0.790 0.757 0.444
Sb 0.726 0.208 0.563
Sb 0.984 0.471 0.043
Ir 0.191 0.661 0.227
Ir 0.814 0.803 0.785
Ir 0.682 0.161 0.220
Ir 0.319 0.312 0.786
U has 7 or 8 neighbours at 2.72–3.66 Å (uncounted ones from 3.38); Sb has 4 to 8 neighbours at 2.67–3.70 Å (uncounted ones from 3.22); Ir has 6 or 7 neighbours at 2.67–2.86 Å (uncounted ones from 2.81).
Volume 23.60 Å³/atom. Energy +82.1 meV/atom.

S157, with 48 atoms in the cell that was calculated:
P1; a 6.540, b 13.122, c 13.966, α 103.5, β 103.3, γ 90.7
U 0.004 0.000 0.002
U 0.752 0.627 0.502
U 0.497 0.750 0.001
U 0.236 0.376 0.500
U 0.993 0.499 0.999
U 0.734 0.119 0.479
U 0.501 0.250 0.000
U 0.641 0.068 0.274
Sb 0.271 0.872 0.503
Sb 0.507 0.002 0.011
Sb 0.767 0.875 0.501
Sb 0.880 0.937 0.748
Sb 0.130 0.808 0.247
Sb 0.386 0.940 0.758
Sb 0.628 0.815 0.251
Sb 0.999 0.749 0.000
Sb 0.250 0.622 0.500
Sb 0.381 0.687 0.751
Sb 0.618 0.564 0.251
Sb 0.883 0.689 0.750
Sb 0.119 0.563 0.250
Sb 0.495 0.499 0.999
Sb 0.737 0.376 0.499
Sb 0.867 0.436 0.748
Sb 0.114 0.316 0.248
Sb 0.365 0.434 0.748
Sb 0.618 0.310 0.246
Sb 0.997 0.249 0.996
Sb 0.247 0.127 0.500
Sb 0.367 0.184 0.746
Sb 0.865 0.184 0.744
Sb 0.127 0.061 0.248
Ir 0.452 0.716 0.380
Ir 0.693 0.846 0.879
Ir 0.321 0.909 0.130
Ir 0.574 0.035 0.615
Ir 0.926 0.467 0.374
Ir 0.187 0.591 0.874
Ir 0.803 0.655 0.123
Ir 0.068 0.777 0.623
Ir 0.418 0.226 0.371
Ir 0.677 0.342 0.872
Ir 0.307 0.407 0.123
Ir 0.560 0.530 0.625
Ir 0.956 0.966 0.377
Ir 0.190 0.093 0.877
Ir 0.813 0.155 0.130
Ir 0.044 0.277 0.619
U has 9 or 10 neighbours at 2.71–3.35 Å; Sb has 5 to 10 neighbours at 2.72–3.49 Å (uncounted ones from 3.24); Ir has 2 to 7 neighbours at 2.72–2.97 Å (uncounted ones from 2.81).
Volume 23.57 Å³/atom. Energy +82.3 meV/atom.

S158, with 24 atoms in the cell that was calculated:
P1; a 6.951, b 8.549, c 10.947, α 67.0, β 72.9, γ 90.0
U 0.000 0.604 0.295
U 0.947 0.871 0.803
U 0.001 0.100 0.295
U 0.947 0.325 0.803
Sb 0.876 0.467 0.066
Sb 0.492 0.602 0.303
Sb 0.346 0.461 0.077
Sb 0.874 0.714 0.571
Sb 0.472 0.837 0.790
Sb 0.355 0.711 0.577
Sb 0.849 0.960 0.080
Sb 0.493 0.095 0.303
Sb 0.351 0.961 0.077
Sb 0.852 0.215 0.569
Sb 0.473 0.373 0.790
Sb 0.344 0.224 0.551
Ir 0.122 0.744 0.013
Ir 0.720 0.325 0.350
Ir 0.121 0.991 0.519
Ir 0.708 0.570 0.861
Ir 0.122 0.243 0.013
Ir 0.715 0.819 0.361
Ir 0.121 0.489 0.519
Ir 0.236 0.086 0.827
U has 4 or 7 neighbours at 2.65–3.88 Å (uncounted ones from 3.36); Sb has 5 to 8 neighbours at 2.63–3.82 Å (uncounted ones from 3.22); Ir has 5 to 7 neighbours at 2.63–2.86 Å (uncounted ones from 2.80).
Volume 23.65 Å³/atom. Energy +82.3 meV/atom.

S159, with 18 atoms in the cell that was calculated:
P1; a 6.543, b 8.008, c 9.213, α 73.3, β 89.9, γ 68.1
U 0.505 0.001 0.983
U 0.180 0.665 0.336
U 0.503 0.006 0.524
Sb 0.349 0.341 0.164
Sb 0.001 0.014 0.018
Sb 0.846 0.352 0.166
Sb 0.499 0.692 0.839
Sb 0.815 0.360 0.666
Sb 0.322 0.355 0.675
Sb 0.920 0.801 0.802
Sb 0.997 0.016 0.480
Sb 0.651 0.699 0.329
Ir 0.602 0.316 0.927
Ir 0.583 0.344 0.420
Ir 0.911 0.677 0.563
Ir 0.915 0.681 0.105
Ir 0.260 0.020 0.250
Ir 0.186 0.044 0.740
U has 9 or 10 neighbours at 2.69–3.32 Å (uncounted ones from 3.37); Sb has 4 to 9 neighbours at 2.67–3.48 Å (uncounted ones from 3.18); Ir has 3 to 8 neighbours at 2.67–2.97 Å (uncounted ones from 2.83).
Volume 23.66 Å³/atom. Energy +82.7 meV/atom.

S160, with 24 atoms in the cell that was calculated:
P1; a 6.609, b 9.267, c 10.296, α 116.7, β 91.2, γ 90.1
U 0.010 0.630 0.729
U 0.012 0.381 0.258
U 0.009 0.084 0.730
U 0.012 0.862 0.258
Sb 0.516 0.608 0.757
Sb 0.998 0.993 0.001
Sb 0.490 0.000 0.015
Sb 0.514 0.382 0.253
Sb 0.855 0.739 0.494
Sb 0.327 0.785 0.587
Sb 0.515 0.134 0.757
Sb 0.005 0.483 0.981
Sb 0.493 0.487 0.990
Sb 0.514 0.856 0.253
Sb 0.025 0.242 0.498
Sb 0.533 0.235 0.486
Ir 0.242 0.742 0.002
Ir 0.711 0.877 0.768
Ir 0.276 0.465 0.490
Ir 0.762 0.598 0.211
Ir 0.242 0.244 0.002
Ir 0.781 0.358 0.732
Ir 0.274 0.009 0.490
Ir 0.774 0.116 0.248
U has 8 or 11 neighbours at 2.73–3.43 Å (uncounted ones from 3.36); Sb has 4 to 9 neighbours at 2.66–3.43 Å (uncounted ones from 3.21); Ir has 3 to 7 neighbours at 2.66–2.95 Å (uncounted ones from 2.83).
Volume 23.46 Å³/atom. Energy +82.9 meV/atom.

S161, with 48 atoms in the cell that was calculated:
P1; a 6.554, b 13.081, c 13.885, α 76.5, β 76.7, γ 89.5
U 0.999 0.998 0.999
U 0.735 0.892 0.504
U 0.496 0.749 0.999
U 0.264 0.377 0.497
U 0.001 0.499 0.001
U 0.739 0.104 0.517
U 0.508 0.250 0.998
U 0.619 0.062 0.726
Sb 0.236 0.872 0.497
Sb 0.500 0.003 0.991
Sb 0.881 0.937 0.256
Sb 0.095 0.805 0.752
Sb 0.390 0.939 0.245
Sb 0.602 0.814 0.746
Sb 0.748 0.632 0.498
Sb 0.996 0.748 0.001
Sb 0.249 0.624 0.500
Sb 0.361 0.686 0.251
Sb 0.642 0.563 0.749
Sb 0.862 0.691 0.249
Sb 0.143 0.559 0.748
Sb 0.503 0.498 0.999
Sb 0.762 0.370 0.500
Sb 0.875 0.437 0.251
Sb 0.142 0.316 0.745
Sb 0.373 0.438 0.253
Sb 0.633 0.307 0.751
Sb 0.007 0.249 0.001
Sb 0.250 0.130 0.499
Sb 0.401 0.189 0.247
Sb 0.895 0.186 0.254
Sb 0.101 0.062 0.756
Ir 0.922 0.725 0.618
Ir 0.188 0.846 0.122
Ir 0.794 0.905 0.872
Ir 0.068 0.035 0.378
Ir 0.453 0.464 0.620
Ir 0.679 0.592 0.125
Ir 0.315 0.653 0.876
Ir 0.565 0.788 0.381
Ir 0.944 0.221 0.625
Ir 0.196 0.345 0.126
Ir 0.826 0.405 0.874
Ir 0.060 0.527 0.378
Ir 0.381 0.965 0.628
Ir 0.704 0.093 0.122
Ir 0.318 0.156 0.867
Ir 0.580 0.273 0.382
U has 8 to 10 neighbours at 2.75–3.32 Å (uncounted ones from 3.37); Sb has 5 to 10 neighbours at 2.72–3.48 Å (uncounted ones from 3.24); Ir has 2 to 8 neighbours at 2.72–2.96 Å (uncounted ones from 2.80).
Volume 23.45 Å³/atom. Energy +83.0 meV/atom.

S162, with 48 atoms in the cell that was calculated:
P1; a 7.321, b 9.323, c 15.979, α 88.7, β 89.5, γ 89.6
U 0.265 0.509 0.493
U 0.928 0.000 0.074
U 0.507 0.021 0.341
U 0.992 0.015 0.653
U 0.187 0.983 0.973
U 0.765 0.522 0.511
U 0.497 0.510 0.822
U 0.932 0.500 0.191
Sb 0.670 0.132 0.786
Sb 0.318 0.879 0.781
Sb 0.189 0.749 0.332
Sb 0.580 0.006 0.992
Sb 0.818 0.877 0.451
Sb 0.156 0.143 0.442
Sb 0.316 0.890 0.534
Sb 0.672 0.151 0.527
Sb 0.316 0.263 0.655
Sb 0.676 0.760 0.661
Sb 0.797 0.815 0.227
Sb 0.204 0.103 0.200
Sb 0.634 0.531 0.329
Sb 0.278 0.370 0.283
Sb 0.173 0.256 0.828
Sb 0.814 0.758 0.832
Sb 0.811 0.370 0.956
Sb 0.177 0.620 0.954
Sb 0.328 0.371 0.042
Sb 0.674 0.625 0.036
Sb 0.328 0.738 0.162
Sb 0.700 0.226 0.195
Sb 0.819 0.383 0.700
Sb 0.175 0.629 0.698
Ir 0.996 0.281 0.566
Ir 0.996 0.750 0.574
Ir 0.526 0.979 0.166
Ir 0.995 0.004 0.823
Ir 0.498 0.741 0.421
Ir 0.472 0.308 0.418
Ir 0.997 0.987 0.321
Ir 0.499 0.014 0.657
Ir 0.000 0.728 0.083
Ir 0.002 0.270 0.087
Ir 0.501 0.510 0.643
Ir 0.003 0.516 0.371
Ir 0.489 0.256 0.910
Ir 0.484 0.759 0.914
Ir 0.992 0.505 0.828
Ir 0.515 0.487 0.168
U has 5 to 11 neighbours at 2.49–3.68 Å (uncounted ones from 3.36); Sb has 4 to 8 neighbours at 2.61–3.85 Å (uncounted ones from 3.11); Ir has 5 to 8 neighbours at 2.58–3.77 Å (uncounted ones from 2.80, among them Ir).
Volume 22.71 Å³/atom. Energy +83.1 meV/atom.

S163, with 12 atoms in the cell that was calculated:
Pmn21; a 4.064, b 5.806, c 11.727, α 90.0, β 90.0, γ 90.0
U 2a 0.000 0.889 0.180
Sb 2a 0.000 0.148 0.896
Sb 2a 0.500 0.637 0.978
Sb 2a 0.000 0.631 0.737
Ir 2a 0.500 0.072 0.045
Ir 2a 0.500 0.578 0.588
U has 6 neighbours at 2.78–3.28 Å; Sb has 5 to 7 neighbours at 2.65–3.70 Å (uncounted ones from 3.37, among them Sb); Ir has 5 or 9 neighbours at 2.65–3.28 Å (uncounted ones from 2.83).
Volume 23.06 Å³/atom. Energy +83.2 meV/atom.

S164, with 36 atoms in the cell that was calculated:
P1; a 9.102, b 9.127, c 11.065, α 89.7, β 89.8, γ 61.1
U 0.224 0.216 0.216
U 0.868 0.865 0.867
U 0.944 0.932 0.447
U 0.832 0.327 0.329
U 0.539 0.546 0.549
U 0.611 0.628 0.113
Sb 0.292 0.296 0.796
Sb 0.168 0.664 0.668
Sb 0.668 0.170 0.671
Sb 0.678 0.258 0.959
Sb 0.108 0.100 0.890
Sb 0.292 0.292 0.510
Sb 0.258 0.677 0.962
Sb 0.322 0.828 0.328
Sb 0.331 0.919 0.632
Sb 0.755 0.763 0.580
Sb 0.961 0.984 0.162
Sb 0.923 0.327 0.617
Sb 0.504 0.012 0.007
Sb 0.009 0.507 0.007
Sb 0.984 0.589 0.304
Sb 0.449 0.431 0.240
Sb 0.641 0.643 0.831
Sb 0.597 0.995 0.304
Ir 0.472 0.475 0.786
Ir 0.354 0.355 0.034
Ir 0.557 0.965 0.765
Ir 0.959 0.556 0.761
Ir 0.128 0.121 0.444
Ir 0.008 0.005 0.683
Ir 0.243 0.594 0.429
Ir 0.611 0.240 0.433
Ir 0.796 0.799 0.120
Ir 0.662 0.671 0.363
Ir 0.911 0.291 0.092
Ir 0.276 0.925 0.090
U has 7 to 12 neighbours at 2.69–3.48 Å (uncounted ones from 3.36); Sb has 4 to 10 neighbours at 2.65–3.73 Å (uncounted ones from 3.30); Ir has 6 or 7 neighbours at 2.65–3.00 Å (uncounted ones from 2.80).
Volume 22.36 Å³/atom. Energy +83.4 meV/atom.

S165, with 18 atoms in the cell that was calculated:
P1; a 6.578, b 8.034, c 9.220, α 72.2, β 88.1, γ 66.3
U 0.481 0.002 0.019
U 0.815 0.378 0.647
U 0.499 0.996 0.467
Sb 0.668 0.708 0.799
Sb 0.972 0.016 0.987
Sb 0.190 0.673 0.829
Sb 0.289 0.368 0.170
Sb 0.338 0.694 0.405
Sb 0.808 0.681 0.326
Sb 0.779 0.376 0.139
Sb 0.977 0.039 0.502
Sb 0.341 0.317 0.667
Ir 0.887 0.692 0.044
Ir 0.984 0.678 0.581
Ir 0.577 0.325 0.410
Ir 0.568 0.332 0.908
Ir 0.243 0.013 0.749
Ir 0.176 0.064 0.220
U has 8 or 10 neighbours at 2.69–3.40 Å (uncounted ones from 3.40); Sb has 4 to 8 neighbours at 2.62–3.45 Å (uncounted ones from 3.12); Ir has 6 or 8 neighbours at 2.62–3.14 Å (uncounted ones from 2.82).
Volume 23.49 Å³/atom. Energy +83.5 meV/atom.

S166, with 24 atoms in the cell that was calculated:
P1; a 4.348, b 10.052, c 14.053, α 69.8, β 88.6, γ 88.6
U 0.967 0.549 0.209
U 0.016 0.562 0.720
U 0.995 0.049 0.206
U 0.017 0.062 0.720
Sb 0.159 0.578 0.488
Sb 0.494 0.775 0.273
Sb 0.505 0.776 0.034
Sb 0.000 0.550 0.963
Sb 0.518 0.792 0.775
Sb 0.535 0.785 0.541
Sb 0.994 0.036 0.453
Sb 0.474 0.277 0.265
Sb 0.499 0.275 0.030
Sb 0.999 0.049 0.964
Sb 0.508 0.291 0.767
Sb 0.902 0.328 0.462
Ir 0.999 0.828 0.147
Ir 0.501 0.990 0.348
Ir 0.031 0.849 0.648
Ir 0.510 0.999 0.856
Ir 0.982 0.328 0.143
Ir 0.423 0.483 0.348
Ir 0.013 0.342 0.651
Ir 0.510 0.499 0.853
U has 4 to 6 neighbours at 2.63–3.35 Å (uncounted ones from 3.35); Sb has 5 to 8 neighbours at 2.65–3.86 Å (uncounted ones from 3.31); Ir has 5 to 7 neighbours at 2.63–2.96 Å (uncounted ones from 2.80).
Volume 24.01 Å³/atom. Energy +83.9 meV/atom.

S167, with 48 atoms in the cell that was calculated:
P1; a 9.242, b 11.820, c 11.847, α 77.8, β 67.4, γ 68.0
U 0.648 0.216 0.915
U 0.999 0.420 0.581
U 0.685 0.066 0.579
U 0.045 0.618 0.368
U 0.011 0.857 0.152
U 0.685 0.583 0.093
U 0.354 0.671 0.657
U 0.083 0.021 0.962
Sb 0.043 0.217 0.769
Sb 0.350 0.879 0.213
Sb 0.097 0.830 0.510
Sb 0.443 0.050 0.882
Sb 0.937 0.117 0.305
Sb 0.434 0.246 0.438
Sb 0.696 0.789 0.622
Sb 0.361 0.959 0.640
Sb 0.596 0.008 0.330
Sb 0.615 0.704 0.383
Sb 0.120 0.133 0.448
Sb 0.691 0.365 0.550
Sb 0.932 0.934 0.752
Sb 0.264 0.390 0.719
Sb 0.103 0.323 0.022
Sb 0.435 0.547 0.373
Sb 0.928 0.621 0.803
Sb 0.432 0.745 0.934
Sb 0.701 0.290 0.126
Sb 0.356 0.440 0.135
Sb 0.607 0.506 0.827
Sb 0.106 0.631 0.958
Sb 0.691 0.865 0.057
Sb 0.941 0.427 0.255
Ir 0.188 0.082 0.098
Ir 0.744 0.060 0.084
Ir 0.177 0.349 0.356
Ir 0.867 0.170 0.660
Ir 0.168 0.589 0.577
Ir 0.860 0.907 0.410
Ir 0.689 0.334 0.337
Ir 0.355 0.908 0.430
Ir 0.693 0.581 0.585
Ir 0.192 0.829 0.834
Ir 0.872 0.671 0.177
Ir 0.335 0.664 0.178
Ir 0.852 0.415 0.924
Ir 0.688 0.834 0.841
Ir 0.355 0.414 0.912
Ir 0.534 0.232 0.732
U has 5 to 7 neighbours at 2.50–3.39 Å (uncounted ones from 3.35); Sb has 5 to 8 neighbours at 2.54–3.86 Å (uncounted ones from 3.22); Ir has 5 to 8 neighbours at 2.50–3.74 Å (uncounted ones from 2.86).
Volume 23.00 Å³/atom. Energy +84.0 meV/atom.

S168, with 24 atoms in the cell that was calculated:
Pnma; a 6.383, b 9.130, c 9.359, α 90.0, β 90.0, γ 90.0
U 4c 0.456 0.750 0.625
Sb 4c 0.435 0.750 0.952
Sb 8d 0.585 0.421 0.667
Ir 8d 0.705 0.986 0.921
U has 8 neighbours at 2.72–3.16 Å; Sb has 6 or 7 neighbours at 2.64–3.40 Å; Ir has 5 neighbours at 2.64–2.77 Å (uncounted ones from 2.83).
Volume 22.73 Å³/atom. Energy +84.1 meV/atom.

S169, with 24 atoms in the cell that was calculated:
P1; a 6.468, b 6.741, c 12.657, α 93.4, β 95.0, γ 90.1
U 0.556 0.388 0.810
U 0.974 0.734 0.210
U 0.741 0.999 0.128
U 0.174 0.319 0.048
Sb 0.860 0.673 0.963
Sb 0.806 0.160 0.566
Sb 0.299 0.393 0.558
Sb 0.572 0.906 0.690
Sb 0.469 0.624 0.176
Sb 0.066 0.671 0.677
Sb 0.910 0.346 0.305
Sb 0.073 0.170 0.811
Sb 0.360 0.901 0.934
Sb 0.410 0.138 0.314
Sb 0.183 0.880 0.435
Sb 0.669 0.646 0.424
Ir 0.679 0.527 0.637
Ir 0.749 0.364 0.085
Ir 0.285 0.514 0.351
Ir 0.797 0.997 0.360
Ir 0.717 0.083 0.891
Ir 0.244 0.987 0.129
Ir 0.216 0.545 0.868
Ir 0.191 0.037 0.629
U has 4 to 11 neighbours at 2.54–3.78 Å (uncounted ones from 3.35); Sb has 4 to 7 neighbours at 2.60–3.85 Å (uncounted ones from 2.98); Ir has 4 to 7 neighbours at 2.54–3.25 Å (uncounted ones from 2.83, among them Ir).
Volume 22.86 Å³/atom. Energy +84.1 meV/atom.

S170, with 24 atoms in the cell that was calculated:
P1; a 4.406, b 8.268, c 16.095, α 103.9, β 91.7, γ 90.1
U 0.478 0.280 0.253
U 0.500 0.823 0.361
U 0.525 0.316 0.607
U 0.550 0.749 0.862
Sb 0.072 0.965 0.983
Sb 0.508 0.899 0.158
Sb 0.003 0.575 0.074
Sb 0.991 0.550 0.279
Sb 0.511 0.516 0.459
Sb 0.991 0.068 0.315
Sb 0.015 0.060 0.506
Sb 0.538 0.030 0.738
Sb 0.028 0.786 0.618
Sb 0.040 0.516 0.740
Sb 0.651 0.281 0.072
Sb 0.050 0.261 0.867
Ir 0.487 0.589 0.184
Ir 0.017 0.099 0.152
Ir 0.506 0.164 0.427
Ir 0.010 0.727 0.446
Ir 0.535 0.665 0.687
Ir 0.033 0.176 0.681
Ir 0.555 0.093 0.912
Ir 0.044 0.609 0.914
U has 8 to 10 neighbours at 2.68–3.29 Å; Sb has 4 to 9 neighbours at 2.66–3.52 Å (uncounted ones from 3.22); Ir has 5 to 8 neighbours at 2.66–3.16 Å (uncounted ones from 2.80).
Volume 23.70 Å³/atom. Energy +84.2 meV/atom.

S171, with 48 atoms in the cell that was calculated:
P1; a 9.063, b 9.140, c 13.011, α 92.0, β 91.6, γ 90.7
U 0.672 0.315 0.631
U 0.556 0.909 0.377
U 0.187 0.789 0.129
U 0.578 0.976 0.869
U 0.167 0.814 0.628
U 0.057 0.402 0.375
U 0.660 0.304 0.135
U 0.078 0.437 0.863
Sb 0.730 0.237 0.380
Sb 0.188 0.066 0.979
Sb 0.384 0.280 0.278
Sb 0.837 0.936 0.523
Sb 0.536 0.635 0.215
Sb 0.184 0.080 0.477
Sb 0.268 0.751 0.875
Sb 0.488 0.996 0.624
Sb 0.402 0.301 0.786
Sb 0.785 0.872 0.045
Sb 0.556 0.671 0.731
Sb 0.476 0.995 0.128
Sb 0.236 0.731 0.382
Sb 0.700 0.538 0.960
Sb 0.901 0.782 0.275
Sb 0.340 0.439 0.524
Sb 0.029 0.118 0.222
Sb 0.689 0.584 0.481
Sb 0.897 0.196 0.983
Sb 0.001 0.492 0.619
Sb 0.902 0.805 0.786
Sb 0.344 0.473 0.033
Sb 0.041 0.156 0.725
Sb 0.980 0.487 0.128
Ir 0.293 0.994 0.293
Ir 0.468 0.179 0.466
Ir 0.738 0.030 0.226
Ir 0.434 0.726 0.540
Ir 0.296 0.017 0.786
Ir 0.447 0.203 0.982
Ir 0.764 0.055 0.707
Ir 0.499 0.741 0.015
Ir 0.791 0.502 0.293
Ir 0.974 0.678 0.465
Ir 0.244 0.534 0.225
Ir 0.934 0.224 0.535
Ir 0.815 0.518 0.773
Ir 0.991 0.680 0.966
Ir 0.274 0.554 0.712
Ir 0.683 0.267 0.857
U has 7 to 10 neighbours at 2.68–3.38 Å (uncounted ones from 3.37); Sb has 4 to 9 neighbours at 2.61–3.80 Å (uncounted ones from 3.23); Ir has 5 to 8 neighbours at 2.61–3.25 Å (uncounted ones from 2.80).
Volume 22.43 Å³/atom. Energy +84.5 meV/atom.

S172, with 6 atoms in the cell that was calculated:
Cm; a 12.343, b 4.086, c 5.804, α 90.0, β 110.4, γ 90.0
U 2a 0.973 0.500 0.784
Sb 2a 0.916 0.000 0.282
Sb 2a 0.760 0.000 0.721
Sb 2a 0.678 0.500 0.194
Ir 2a 0.611 0.500 0.706
Ir 2a 0.563 0.000 0.314
U has 6 neighbours at 2.79–3.28 Å; Sb has 5 to 8 neighbours at 2.66–3.81 Å (uncounted ones from 3.35); Ir has 6 or 7 neighbours at 2.66–3.28 Å (uncounted ones from 2.96, among them Ir).
Volume 22.86 Å³/atom. Energy +84.7 meV/atom.

S173, with 6 atoms in the cell that was calculated:
P1; a 4.057, b 5.799, c 6.463, α 106.0, β 108.1, γ 90.0
U 0.814 0.662 0.628
Sb 0.114 0.287 0.226
Sb 0.371 0.179 0.746
Sb 0.531 0.756 0.061
Ir 0.181 0.765 0.361
Ir 0.724 0.142 0.449
U has 6 neighbours at 2.78–3.28 Å; Sb has 5 to 7 neighbours at 2.65–3.70 Å (uncounted ones from 3.34, among them Sb); Ir has 5 or 7 neighbours at 2.65–3.28 Å (uncounted ones from 2.84, among them Ir).
Volume 23.05 Å³/atom. Energy +85.0 meV/atom.

S174, with 12 atoms in the cell that was calculated:
P1; a 6.595, b 6.596, c 6.890, α 77.3, β 77.3, γ 80.6
U 0.495 0.495 0.989
U 0.967 0.966 0.463
Sb 0.493 0.016 0.356
Sb 0.005 0.513 0.870
Sb 0.998 0.998 0.952
Sb 0.501 0.501 0.478
Sb 0.016 0.493 0.357
Sb 0.513 0.004 0.870
Ir 0.285 0.792 0.701
Ir 0.211 0.212 0.123
Ir 0.720 0.719 0.140
Ir 0.792 0.285 0.702
U has 5 or 6 neighbours at 2.73–3.31 Å (uncounted ones from 3.39); Sb has 5 to 7 neighbours at 2.68–3.64 Å (uncounted ones from 3.31, among them Sb); Ir has 7 neighbours at 2.68–2.89 Å.
Volume 23.60 Å³/atom. Energy +85.0 meV/atom.

S175, with 24 atoms in the cell that was calculated:
P1; a 6.461, b 6.499, c 13.014, α 89.7, β 89.8, γ 89.6
U 0.526 0.020 0.741
U 0.998 0.998 0.999
U 0.502 0.998 0.246
U 0.981 0.032 0.509
Sb 0.321 0.626 0.911
Sb 0.231 0.387 0.665
Sb 0.499 0.078 0.995
Sb 0.018 0.929 0.753
Sb 0.687 0.648 0.600
Sb 0.820 0.377 0.835
Sb 0.317 0.627 0.404
Sb 0.178 0.375 0.159
Sb 0.493 0.078 0.497
Sb 0.004 0.925 0.252
Sb 0.682 0.626 0.084
Sb 0.795 0.379 0.333
Ir 0.281 0.776 0.609
Ir 0.223 0.241 0.861
Ir 0.988 0.463 0.509
Ir 0.723 0.765 0.882
Ir 0.274 0.762 0.112
Ir 0.226 0.233 0.357
Ir 0.777 0.236 0.130
Ir 0.721 0.768 0.386
U has 7 to 10 neighbours at 2.71–3.34 Å (uncounted ones from 3.36); Sb has 4 to 8 neighbours at 2.57–3.67 Å (uncounted ones from 3.25, among them Sb); Ir has 5 or 6 neighbours at 2.57–2.89 Å (uncounted ones from 2.80, among them Ir).
Volume 22.77 Å³/atom. Energy +85.1 meV/atom.

S176, with 12 atoms in the cell that was calculated:
Cm; a 12.248, b 4.060, c 11.268, α 90.0, β 104.2, γ 90.0
U 2a 0.396 0.500 0.595
U 2a 0.138 0.500 0.152
Sb 2a 0.200 0.000 0.917
Sb 2a 0.110 0.500 0.642
Sb 2a 0.460 0.000 0.848
Sb 2a 0.211 0.000 0.394
Sb 2a 0.413 0.500 0.070
Sb 2a 0.486 0.000 0.357
Ir 2a 0.258 0.000 0.637
Ir 2a 0.306 0.500 0.827
Ir 2a 0.303 0.000 0.157
Ir 2a 0.338 0.500 0.343
U has 6 or 8 neighbours at 2.75–3.37 Å (uncounted ones from 3.43); Sb has 5 to 8 neighbours at 2.66–3.73 Å (uncounted ones from 3.30); Ir has 5 to 9 neighbours at 2.66–3.08 Å (uncounted ones from 2.88).
Volume 22.63 Å³/atom. Energy +85.6 meV/atom.

S177, with 18 atoms in the cell that was calculated:
Cm; a 28.545, b 4.134, c 7.057, α 90.0, β 98.9, γ 90.0
U 2a 0.886 0.000 0.275
U 2a 0.978 0.000 0.783
U 2a 0.570 0.500 0.461
Sb 2a 0.801 0.500 0.306
Sb 2a 0.841 0.000 0.735
Sb 2a 0.724 0.000 0.457
Sb 2a 0.639 0.000 0.751
Sb 2a 0.649 0.500 0.183
Sb 2a 0.739 0.500 0.888
Sb 2a 0.545 0.000 0.093
Sb 2a 0.970 0.500 0.426
Sb 2a 0.916 0.500 0.964
Ir 2a 0.670 0.500 0.566
Ir 2a 0.886 0.500 0.557
Ir 2a 0.988 0.000 0.196
Ir 2a 0.700 0.000 0.074
Ir 2a 0.798 0.000 0.048
Ir 2a 0.544 0.000 0.709
U has 10 neighbours at 2.77–3.73 Å (uncounted ones from 3.50); Sb has 3 to 10 neighbours at 2.65–3.83 Å (uncounted ones from 3.18); Ir has 5 to 7 neighbours at 2.65–3.03 Å (uncounted ones from 2.80).
Volume 22.86 Å³/atom. Energy +85.7 meV/atom.

S178, with 24 atoms in the cell that was calculated:
Pc; a 6.991, b 8.574, c 10.260, α 90.0, β 112.1, γ 90.0
U 2a 0.419 0.234 0.602
U 2a 0.572 0.497 0.394
Sb 2a 0.063 0.988 0.137
Sb 2a 0.918 0.753 0.345
Sb 2a 0.544 0.003 0.390
Sb 2a 0.460 0.746 0.609
Sb 2a 0.941 0.753 0.868
Sb 2a 0.079 0.492 0.657
Ir 2a 0.709 0.000 0.182
Ir 2a 0.289 0.743 0.811
Ir 2a 0.295 0.750 0.324
Ir 2a 0.692 0.485 0.672
U has 6 or 9 neighbours at 2.66–3.61 Å (uncounted ones from 3.37); Sb has 4 to 6 neighbours at 2.69–3.55 Å (uncounted ones from 3.26, among them Sb); Ir has 6 neighbours at 2.66–2.81 Å (uncounted ones from 2.86).
Volume 23.74 Å³/atom. Energy +85.7 meV/atom.

S179, with 12 atoms in the cell that was calculated:
P-1; a 6.575, b 6.785, c 6.819, α 75.2, β 80.5, γ 76.1
U 2i 0.017 0.421 0.262
Sb 2i 0.004 0.930 0.255
Sb 2i 0.501 0.467 0.757
Sb 2i 0.459 0.060 0.246
Ir 2i 0.209 0.713 0.969
Ir 2i 0.293 0.296 0.552
U has 8 neighbours at 2.74–3.63 Å (uncounted ones from 3.36); Sb has 4 or 6 neighbours at 2.69–3.54 Å (uncounted ones from 3.27, among them Sb); Ir has 6 neighbours at 2.69–2.82 Å (uncounted ones from 2.87).
Volume 23.66 Å³/atom. Energy +86.0 meV/atom.

S180, with 18 atoms in the cell that was calculated:
Pm; a 4.961, b 13.004, c 7.104, α 90.0, β 109.8, γ 90.0
U 2c 0.816 0.835 0.224
U 1b 0.843 0.500 0.208
Sb 2c 0.816 0.836 0.735
Sb 2c 0.236 0.700 0.624
Sb 2c 0.294 0.659 0.139
Sb 1a 0.257 0.000 0.584
Sb 1a 0.281 0.000 0.116
Sb 1b 0.712 0.500 0.726
Ir 2c 0.698 0.678 0.954
Ir 2c 0.384 0.834 0.367
Ir 1a 0.699 0.000 0.952
Ir 1b 0.127 0.500 0.569
U has 5 or 8 neighbours at 2.48–3.32 Å (uncounted ones from 3.36); Sb has 5 to 8 neighbours at 2.65–3.63 Å (uncounted ones from 3.24); Ir has 5 or 6 neighbours at 2.48–2.87 Å (uncounted ones from 2.81).
Volume 23.96 Å³/atom. Energy +86.0 meV/atom.

S181, with 48 atoms in the cell that was calculated:
P1; a 6.524, b 12.823, c 12.925, α 90.6, β 90.7, γ 90.3
U 0.652 0.023 0.631
U 0.358 0.264 0.379
U 0.588 0.488 0.131
U 0.428 0.252 0.865
U 0.642 0.522 0.629
U 0.350 0.767 0.373
U 0.591 0.993 0.134
U 0.422 0.744 0.868
Sb 0.504 0.012 0.382
Sb 0.894 0.426 0.934
Sb 0.888 0.155 0.271
Sb 0.105 0.116 0.524
Sb 0.111 0.415 0.231
Sb 0.893 0.369 0.485
Sb 0.446 0.497 0.876
Sb 0.504 0.268 0.625
Sb 0.915 0.171 0.791
Sb 0.112 0.150 0.027
Sb 0.081 0.402 0.718
Sb 0.496 0.246 0.128
Sb 0.500 0.518 0.381
Sb 0.893 0.919 0.965
Sb 0.882 0.647 0.275
Sb 0.101 0.617 0.522
Sb 0.094 0.908 0.212
Sb 0.896 0.869 0.481
Sb 0.462 0.000 0.876
Sb 0.504 0.767 0.621
Sb 0.904 0.668 0.789
Sb 0.110 0.666 0.034
Sb 0.121 0.898 0.726
Sb 0.541 0.745 0.124
Ir 0.700 0.351 0.298
Ir 0.711 0.176 0.468
Ir 0.284 0.098 0.222
Ir 0.295 0.426 0.534
Ir 0.873 0.312 0.102
Ir 0.713 0.131 0.986
Ir 0.289 0.096 0.710
Ir 0.261 0.373 0.014
Ir 0.712 0.846 0.292
Ir 0.711 0.677 0.466
Ir 0.282 0.608 0.219
Ir 0.291 0.924 0.535
Ir 0.721 0.865 0.778
Ir 0.726 0.619 0.984
Ir 0.284 0.598 0.708
Ir 0.277 0.874 0.017
U has 7 to 10 neighbours at 2.68–3.35 Å (uncounted ones from 3.35); Sb has 4 to 10 neighbours at 2.61–3.66 Å (uncounted ones from 3.15); Ir has 4 to 8 neighbours at 2.61–2.97 Å (uncounted ones from 2.81).
Volume 22.52 Å³/atom. Energy +86.1 meV/atom.

S182, with 18 atoms in the cell that was calculated:
Pm; a 4.976, b 4.306, c 20.162, α 90.0, β 95.9, γ 90.0
U 1a 0.607 0.000 0.057
U 1a 0.317 0.000 0.376
U 1b 0.170 0.500 0.780
Sb 1a 0.446 0.000 0.217
Sb 1b 0.938 0.500 0.171
Sb 1b 0.095 0.500 0.011
Sb 1b 0.369 0.500 0.621
Sb 1a 0.780 0.000 0.574
Sb 1b 0.786 0.500 0.348
Sb 1b 0.152 0.500 0.486
Sb 1a 0.438 0.000 0.890
Sb 1a 0.677 0.000 0.744
Ir 1b 0.256 0.500 0.289
Ir 1a 0.122 0.000 0.097
Ir 1a 0.148 0.000 0.686
Ir 1a 0.855 0.000 0.439
Ir 1b 0.577 0.500 0.966
Ir 1b 0.681 0.500 0.827
U has 4 to 9 neighbours at 2.60–3.34 Å (uncounted ones from 3.39); Sb has 4 to 9 neighbours at 2.64–3.45 Å (uncounted ones from 3.28); Ir has 4 to 7 neighbours at 2.60–2.86 Å (uncounted ones from 2.81, among them Ir).
Volume 23.87 Å³/atom. Energy +86.4 meV/atom.

S183, with 6 atoms in the cell that was calculated:
Cm; a 12.313, b 4.095, c 5.800, α 90.0, β 110.5, γ 90.0
U 2a 0.820 0.000 0.476
Sb 2a 0.616 0.500 0.065
Sb 2a 0.534 0.000 0.538
Sb 2a 0.878 0.500 0.975
Ir 2a 0.731 0.000 0.946
Ir 2a 0.682 0.500 0.553
U has 6 neighbours at 2.80–3.27 Å; Sb has 5 to 8 neighbours at 2.66–3.82 Å (uncounted ones from 3.34); Ir has 6 or 7 neighbours at 2.66–3.27 Å (uncounted ones from 2.96, among them Ir).
Volume 22.84 Å³/atom. Energy +86.5 meV/atom.

S184, with 48 atoms in the cell that was calculated:
P1; a 6.463, b 12.829, c 14.448, α 116.1, β 91.5, γ 90.3
U 0.485 0.922 0.241
U 0.510 0.988 0.501
U 0.261 0.098 0.385
U 0.521 0.187 0.755
U 0.001 0.172 0.003
U 0.488 0.431 0.251
U 0.983 0.435 0.504
U 0.503 0.696 0.750
Sb 0.986 0.685 0.998
Sb 0.980 0.879 0.241
Sb 0.651 0.727 0.342
Sb 0.782 0.994 0.096
Sb 0.308 0.630 0.161
Sb 0.007 0.957 0.502
Sb 0.017 0.139 0.757
Sb 0.499 0.252 0.002
Sb 0.697 0.979 0.843
Sb 0.797 0.242 0.593
Sb 0.217 0.395 0.902
Sb 0.334 0.884 0.652
Sb 0.990 0.374 0.252
Sb 0.488 0.502 0.503
Sb 0.681 0.231 0.350
Sb 0.791 0.493 0.107
Sb 0.187 0.637 0.395
Sb 0.294 0.130 0.166
Sb 0.008 0.630 0.753
Sb 0.492 0.753 0.994
Sb 0.714 0.473 0.850
Sb 0.801 0.738 0.598
Sb 0.202 0.895 0.896
Sb 0.303 0.378 0.643
Ir 0.251 0.819 0.354
Ir 0.683 0.718 0.147
Ir 0.792 0.062 0.397
Ir 0.171 0.909 0.086
Ir 0.313 0.068 0.848
Ir 0.744 0.961 0.645
Ir 0.828 0.313 0.917
Ir 0.229 0.162 0.600
Ir 0.281 0.311 0.359
Ir 0.679 0.219 0.157
Ir 0.800 0.558 0.406
Ir 0.176 0.398 0.091
Ir 0.343 0.559 0.832
Ir 0.688 0.475 0.661
Ir 0.815 0.817 0.904
Ir 0.184 0.654 0.591
U has 6 to 11 neighbours at 2.68–3.48 Å (uncounted ones from 3.36); Sb has 4 to 8 neighbours at 2.61–3.82 Å (uncounted ones from 3.26); Ir has 5 to 7 neighbours at 2.61–3.08 Å (uncounted ones from 2.81, among them Ir).
Volume 22.41 Å³/atom. Energy +86.5 meV/atom.

S185, with 18 atoms in the cell that was calculated:
P1; a 6.568, b 6.571, c 9.926, α 101.9, β 91.9, γ 91.5
U 0.043 0.026 0.982
U 0.037 0.316 0.646
U 0.060 0.716 0.335
Sb 0.923 0.849 0.663
Sb 0.391 0.639 0.564
Sb 0.538 0.897 0.939
Sb 0.969 0.205 0.320
Sb 0.418 0.032 0.245
Sb 0.559 0.181 0.545
Sb 0.947 0.525 0.989
Sb 0.405 0.375 0.910
Sb 0.554 0.588 0.266
Ir 0.777 0.520 0.489
Ir 0.203 0.674 0.817
Ir 0.791 0.859 0.158
Ir 0.310 0.036 0.709
Ir 0.748 0.185 0.824
Ir 0.221 0.364 0.152
U has 5 to 8 neighbours at 2.71–3.34 Å (uncounted ones from 3.35); Sb has 6 to 8 neighbours at 2.61–3.68 Å (uncounted ones from 3.20); Ir has 6 or 7 neighbours at 2.61–3.28 Å (uncounted ones from 2.80, among them Ir).
Volume 23.26 Å³/atom. Energy +86.6 meV/atom.

S186, with 18 atoms in the cell that was calculated:
P1; a 6.516, b 7.058, c 9.917, α 100.5, β 101.9, γ 104.4
U 0.324 0.558 0.166
U 0.636 0.574 0.814
U 0.931 0.558 0.461
Sb 0.984 0.068 0.985
Sb 0.089 0.461 0.792
Sb 0.417 0.926 0.966
Sb 0.322 0.074 0.664
Sb 0.405 0.438 0.459
Sb 0.798 0.936 0.636
Sb 0.638 0.083 0.305
Sb 0.762 0.454 0.123
Sb 0.062 0.905 0.289
Ir 0.026 0.704 0.013
Ir 0.700 0.280 0.599
Ir 0.329 0.699 0.664
Ir 0.033 0.272 0.259
Ir 0.427 0.826 0.426
Ir 0.365 0.293 0.936
U has 6 or 8 neighbours at 2.66–3.32 Å (uncounted ones from 3.38); Sb has 5 to 8 neighbours at 2.62–3.79 Å (uncounted ones from 3.21); Ir has 6 or 7 neighbours at 2.62–2.93 Å (uncounted ones from 2.82).
Volume 23.27 Å³/atom. Energy +86.8 meV/atom.

S187, with 24 atoms in the cell that was calculated:
P1; a 6.651, b 6.973, c 13.183, α 102.8, β 93.2, γ 104.9
U 0.456 0.394 0.227
U 0.072 0.414 0.471
U 0.687 0.416 0.718
U 0.346 0.532 0.985
Sb 0.448 0.899 0.223
Sb 0.990 0.519 0.232
Sb 0.991 0.046 0.248
Sb 0.079 0.919 0.474
Sb 0.598 0.537 0.484
Sb 0.599 0.058 0.486
Sb 0.705 0.949 0.717
Sb 0.208 0.553 0.729
Sb 0.210 0.077 0.743
Sb 0.290 0.982 0.983
Sb 0.871 0.641 0.971
Sb 0.750 0.115 0.972
Ir 0.132 0.277 0.082
Ir 0.698 0.674 0.148
Ir 0.727 0.274 0.335
Ir 0.335 0.687 0.382
Ir 0.338 0.287 0.583
Ir 0.947 0.704 0.627
Ir 0.962 0.322 0.842
Ir 0.566 0.717 0.858
U has 5 or 6 neighbours at 2.60–3.62 Å (uncounted ones from 3.35); Sb has 4 to 8 neighbours at 2.65–3.84 Å (uncounted ones from 3.20); Ir has 5 or 6 neighbours at 2.60–2.92 Å (uncounted ones from 2.80).
Volume 23.83 Å³/atom. Energy +86.8 meV/atom.

S188, with 24 atoms in the cell that was calculated:
P1; a 6.497, b 9.084, c 9.265, α 89.0, β 89.9, γ 89.9
U 0.899 0.562 0.134
U 0.090 0.095 0.971
U 0.340 0.341 0.970
U 0.126 0.611 0.476
Sb 0.610 0.578 0.396
Sb 0.391 0.911 0.473
Sb 0.946 0.424 0.733
Sb 0.455 0.809 0.093
Sb 0.700 0.688 0.741
Sb 0.654 0.068 0.851
Sb 0.452 0.307 0.591
Sb 0.953 0.922 0.241
Sb 0.928 0.072 0.599
Sb 0.189 0.302 0.331
Sb 0.695 0.193 0.230
Sb 0.198 0.796 0.840
Ir 0.834 0.821 0.978
Ir 0.811 0.322 0.981
Ir 0.308 0.549 0.186
Ir 0.329 0.547 0.733
Ir 0.829 0.330 0.466
Ir 0.823 0.811 0.487
Ir 0.301 0.067 0.721
Ir 0.325 0.061 0.213
U has 6 to 9 neighbours at 2.67–3.82 Å (uncounted ones from 3.41); Sb has 4 to 7 neighbours at 2.59–3.77 Å (uncounted ones from 3.20); Ir has 5 to 8 neighbours at 2.59–3.73 Å (uncounted ones from 2.82).
Volume 22.78 Å³/atom. Energy +86.9 meV/atom.

The lowest state's formation energy from the elements is -0.363 eV per atom. It lies at +70.9 meV/atom against the lowest mixture of the competing phases that were tried. At 0 K in this potential, USb3Ir2 is unstable against decomposition into UIr3, U3Sb4Ir3 and Sb2Ir. In this potential, at 100, 200, 300, 450, 600, 750 and 900 K USb3Ir2 is unstable, and would split into Sb2Ir, U3Sb4Ir3 and UIr3.
